# A search for hops corrected by DFT for S3: Sr5Ge2Cl2

Its self-consistent runs
| Program | Functional | Cutoff (eV) | Cell | Å³/atom | k-points | Energy (eV) | Pressure (GPa) | Largest force (eV/Å) |
| --- | --- | --- | --- | --- | --- | --- | --- | --- |
| VASP | r2scan+rvv10 | 600 | Sr40Ge15Cl16 | 31.390 | 2 | −1172.85536 | 0.122 | 0.2286 |
| VASP | r2scan+rvv10 | 600 | Sr40Ge15Cl16 | 31.390 | 2 | −1172.97283 | 0.134 | 0.1833 |
| VASP | r2scan+rvv10 | 600 | Sr40Ge15Cl16 | 31.390 | 2 | −1173.01032 | 0.127 | 0.1107 |
| VASP | r2scan+rvv10 | 600 | Sr40Ge15Cl16 | 31.390 | 2 | −1172.84302 | 0.117 | 0.2881 |
| VASP | r2scan+rvv10 | 600 | Sr40Ge15Cl16 | 31.390 | 2 | −1172.97733 | 0.131 | 0.1601 |
| VASP | r2scan+rvv10 | 600 | Sr40Ge15Cl16 | 31.390 | 2 | −1173.01741 | 0.134 | 0.0613 |
| VASP | r2scan+rvv10 | 600 | Sr40Ge15Cl16 | 31.390 | 2 | −1171.04858 | 0.423 | 0.2133 |
| VASP | r2scan+rvv10 | 600 | Sr40Ge15Cl16 | 31.390 | 2 | −1171.27638 | 0.342 | 0.1066 |
| VASP | r2scan+rvv10 | 600 | Sr40Ge15Cl16 | 31.390 | 2 | −1171.34672 | 0.335 | 0.0535 |
| VASP | r2scan+rvv10 | 600 | Sr40Ge15Cl16 | 31.390 | 2 | −1171.31908 | 0.448 | 0.1867 |
| VASP | r2scan+rvv10 | 600 | Sr40Ge15Cl16 | 31.390 | 2 | −1171.42932 | 0.426 | 0.1139 |
| VASP | r2scan+rvv10 | 600 | Sr40Ge15Cl16 | 31.390 | 2 | −1171.44789 | 0.433 | 0.0346 |
| VASP | r2scan+rvv10 | 600 | Sr40Ge15Cl16 | 31.390 | 2 | −1171.08045 | 0.413 | 0.1968 |
| VASP | r2scan+rvv10 | 600 | Sr40Ge15Cl16 | 31.390 | 2 | −1171.29108 | 0.342 | 0.0956 |
| VASP | r2scan+rvv10 | 600 | Sr40Ge15Cl16 | 31.390 | 2 | −1171.34391 | 0.342 | 0.0383 |
| VASP | r2scan+rvv10 | 600 | Sr40Ge15Cl16 | 31.390 | 2 | −1171.28161 | 0.439 | 0.2227 |
| VASP | r2scan+rvv10 | 600 | Sr40Ge15Cl16 | 31.390 | 2 | −1171.42639 | 0.423 | 0.1155 |
| VASP | r2scan+rvv10 | 600 | Sr40Ge15Cl16 | 31.390 | 2 | −1171.44950 | 0.422 | 0.0257 |
| VASP | r2scan+rvv10 | 600 | Sr40Ge15Cl16 | 31.390 | 2 | −1170.63377 | 0.494 | 0.3496 |
| VASP | r2scan+rvv10 | 600 | Sr40Ge15Cl16 | 31.390 | 2 | −1170.70525 | 0.439 | 0.1440 |
| VASP | r2scan+rvv10 | 600 | Sr40Ge15Cl16 | 31.390 | 2 | −1170.75638 | 0.425 | 0.1202 |
